# Searches of neighbouring compositions: Sc5Sb2H21

DFT here is VASP in r²SCAN+rVV10. “The potential” is a learned interatomic potential.

Sc2SbH3, as DFT relaxed it:
P21/c; a 3.958, b 12.701, c 6.308, α 90.0, β 90.7, γ 90.0
Sc 4e 0.739 0.803 0.319
Sc 4e 0.717 0.531 0.200
Sb 4e 0.757 0.356 0.517
H 4e 0.214 0.181 0.377
H 4e 0.844 0.957 0.374
H 4e 0.604 0.404 0.024
Sc has 4 or 5 H at 1.94–2.12 Å.

The relaxation of Sc2SbH3 on the coarser k-mesh, printed by the script:
step   energy/eV  volume/Å³  force/(eV/Å)  pressure/GPa  cycles
   1  -269.70037    308.217        0.0791         1.526      14
   2  -269.73402    312.533        0.0819         0.829      14
   3  -269.75014    317.956        0.0475        -0.532      13
   4  -269.75497    317.097        0.0115        -0.113      13

VASP's OSZICAR for Sc2SbH3, on the final 6×4×2 k-mesh:
       N       E                     dE             d eps       ncg     rms          rms(c)
DAV:   1    -0.270030594050E+03   -0.27003E+03   -0.61351E+00 11920   0.324E+01    0.234E+00
DAV:   2    -0.269826588493E+03    0.20401E+00   -0.73703E-01 12304   0.729E+01    0.113E+00
DAV:   3    -0.269846130285E+03   -0.19542E-01   -0.72737E-01 12296   0.121E+01    0.679E-01
DAV:   4    -0.269842167061E+03    0.39632E-02   -0.14721E-01 12304   0.791E+00    0.284E-01
DAV:   5    -0.269847548842E+03   -0.53818E-02   -0.30652E-02 12320   0.176E+00    0.203E-01
DAV:   6    -0.269846555412E+03    0.99343E-03   -0.72070E-03 12304   0.197E+00    0.614E-02
DAV:   7    -0.269846693207E+03   -0.13779E-03   -0.30113E-03 10592   0.691E-01    0.237E-02
DAV:   8    -0.269846810806E+03   -0.11760E-03   -0.12219E-03 11936   0.330E-01    0.238E-02
DAV:   9    -0.269846823702E+03   -0.12896E-04   -0.25531E-04  7496   0.172E-01    0.170E-02
DAV:  10    -0.269846816708E+03    0.69944E-05   -0.13988E-04  7368   0.226E-01    0.220E-03
DAV:  11    -0.269846827307E+03   -0.10600E-04   -0.10605E-04  8408   0.983E-02    0.551E-03
DAV:  12    -0.269846828535E+03   -0.12279E-05   -0.22301E-05  6338   0.827E-02
   1 F= -.26984683E+03 E0= -.26984683E+03  d E =-.235072E-36

Sc3Sb2H3, as DFT relaxed it:
Pnma; a 16.846, b 3.728, c 7.634, α 90.0, β 90.0, γ 90.0
Sc 4c 0.956 0.250 0.365
Sc 4c 0.256 0.250 0.127
Sc 4c 0.077 0.750 0.116
Sb 4c 0.857 0.750 0.152
Sb 4c 0.139 0.250 0.404
H 4c 0.007 0.250 0.114
H 4c 0.007 0.750 0.364
H 4c 0.199 0.750 0.124
Sc has 2 to 5 H at 2.06–2.25 Å.

The relaxation of Sc3Sb2H3 on the coarser k-mesh, printed by the script:
step   energy/eV  volume/Å³  force/(eV/Å)  pressure/GPa  cycles
   1  -433.78813    470.384        0.1072         1.666      22
   2  -433.84691    479.479         0.018        -0.006      18

VASP's OSZICAR for Sc3Sb2H3, on the final 9×5×2 k-mesh:
       N       E                     dE             d eps       ncg     rms          rms(c)
DAV:   1    -0.433866641178E+03   -0.43387E+03   -0.80164E+00 19680   0.227E+01    0.205E+00
DAV:   2    -0.433829028650E+03    0.37613E-01   -0.91827E-01 20352   0.349E+01    0.107E+00
DAV:   3    -0.433863426146E+03   -0.34397E-01   -0.56175E-01 20400   0.126E+01    0.566E-01
DAV:   4    -0.433878548013E+03   -0.15122E-01   -0.17350E-01 19584   0.599E+00    0.320E-01
DAV:   5    -0.433886658347E+03   -0.81103E-02   -0.71077E-02 20280   0.270E+00    0.160E-01
DAV:   6    -0.433890269755E+03   -0.36114E-02   -0.37142E-02 19656   0.284E+00    0.341E-02
DAV:   7    -0.433892255013E+03   -0.19853E-02   -0.19974E-02 18976   0.922E-01    0.248E-02
DAV:   8    -0.433893335478E+03   -0.10805E-02   -0.10978E-02 17160   0.691E-01    0.101E-02
DAV:   9    -0.433893979999E+03   -0.64452E-03   -0.64662E-03 13488   0.352E-01    0.587E-03
DAV:  10    -0.433894361512E+03   -0.38151E-03   -0.37975E-03 11704   0.347E-01    0.288E-03
DAV:  11    -0.433894589632E+03   -0.22812E-03   -0.22706E-03 11304   0.199E-01    0.224E-03
DAV:  12    -0.433894725107E+03   -0.13548E-03   -0.13454E-03 10888   0.187E-01    0.198E-03
DAV:  13    -0.433894804794E+03   -0.79687E-04   -0.80540E-04 10320   0.141E-01    0.893E-04
DAV:  14    -0.433894853149E+03   -0.48355E-04   -0.47929E-04 10296   0.111E-01    0.122E-03
DAV:  15    -0.433894881816E+03   -0.28667E-04   -0.28712E-04 10104   0.973E-02    0.466E-04
DAV:  16    -0.433894899110E+03   -0.17294E-04   -0.17031E-04  9936   0.769E-02    0.101E-03
DAV:  17    -0.433894909407E+03   -0.10297E-04   -0.10276E-04  9816   0.691E-02    0.415E-04
DAV:  18    -0.433894915620E+03   -0.62129E-05   -0.61446E-05  9688   0.570E-02
   1 F= -.43389492E+03 E0= -.43389124E+03  d E =-.735957E-02

Sc3SbH6, as DFT relaxed it:
C2/m; a 12.026, b 3.410, c 10.854, α 90.0, β 103.0, γ 90.0
Sc 4i 0.663 0.000 0.385
Sc 4i 0.562 0.500 0.785
Sc 4i 0.801 0.000 0.884
Sb 2b 0.000 0.500 0.000
Sb 2c 0.000 0.000 0.500
H 4i 0.752 0.500 0.433
H 4i 0.989 0.500 0.720
H 4i 0.615 0.500 0.263
H 4i 0.734 0.000 0.230
H 4i 0.711 0.500 0.932
H 4i 0.850 0.500 0.217
Sc has 6 or 7 H at 1.90–2.16 Å.

The relaxation of Sc3SbH6 on the coarser k-mesh, printed by the script:
step   energy/eV  volume/Å³  force/(eV/Å)  pressure/GPa  cycles
   1  -187.15958    212.888        0.2445          1.55      12
   2  -187.17783    217.171        0.2404        -0.065      12
   3  -187.19307    216.909        0.0345        -0.103      11
   4  -187.19358    217.085        0.0213        -0.158      12
   5  -187.19407    217.033        0.0066        -0.123      12
   6  -187.18732    217.033        0.1376        -0.134      12
   7  -187.16625     212.72        0.1437         1.496      11
   8  -187.19426    216.812        0.0344        -0.135      12
   9  -187.19405     216.64        0.0234        -0.029      14
  10  -187.19405    216.744        0.0222        -0.073      12
  11  -187.19453    216.806        0.0098        -0.086      12

VASP's OSZICAR for Sc3SbH6, on the final 10×6×3 k-mesh:
       N       E                     dE             d eps       ncg     rms          rms(c)
DAV:   1    -0.187293361720E+03   -0.18729E+03   -0.36760E+00 27132   0.276E+01    0.175E+00
DAV:   2    -0.187196216967E+03    0.97145E-01   -0.31855E-01 27292   0.423E+01    0.725E-01
DAV:   3    -0.187202921022E+03   -0.67041E-02   -0.15732E-01 27418   0.695E+00    0.339E-01
DAV:   4    -0.187204302091E+03   -0.13811E-02   -0.20214E-02 27371   0.302E+00    0.214E-01
DAV:   5    -0.187205565666E+03   -0.12636E-02   -0.39422E-03 26958   0.190E+00    0.932E-02
DAV:   6    -0.187205721360E+03   -0.15569E-03   -0.12615E-03 24574   0.123E+00    0.258E-02
DAV:   7    -0.187205756252E+03   -0.34892E-04   -0.36512E-04 24310   0.176E-01    0.159E-02
DAV:   8    -0.187205756103E+03    0.14955E-06   -0.39857E-05 17100   0.171E-01
   1 F= -.18720576E+03 E0= -.18719453E+03  d E =-.224444E-01

Sc2SbH4, as DFT relaxed it:
R-3m; a 3.439, b 3.439, c 22.686, α 90.0, β 90.0, γ 120.0
Sc 6c 0.000 0.000 0.769
Sb 3a 0.000 0.000 0.000
H 6c 0.667 0.333 0.896
H 6c 0.000 0.000 0.860
Sc has 7 H at 1.99–2.16 Å.

The relaxation of Sc2SbH4 on the coarser k-mesh, printed by the script:
step  energy/eV  volume/Å³  force/(eV/Å)  pressure/GPa  cycles
   1  -70.86184     77.992        0.0945        -0.546       7
   2   -70.8701     77.412        0.0273         0.069      10
   3  -70.87035      77.47        0.0011         0.052      12

VASP's OSZICAR for Sc2SbH4, on the final 12×11×5 k-mesh:
       N       E                     dE             d eps       ncg     rms          rms(c)
DAV:   1    -0.708481776287E+02   -0.70848E+02   -0.11323E+00 41416   0.173E+01    0.812E-01
DAV:   2    -0.708458453842E+02    0.23322E-02   -0.54107E-02 42488   0.108E+01    0.359E-01
DAV:   3    -0.708474936338E+02   -0.16482E-02   -0.14179E-02 42776   0.187E+00    0.137E-01
DAV:   4    -0.708480389600E+02   -0.54533E-03   -0.12134E-03 42104   0.667E-01    0.737E-02
DAV:   5    -0.708482211510E+02   -0.18219E-03   -0.26859E-04 33184   0.404E-01    0.119E-02
DAV:   6    -0.708482291899E+02   -0.80390E-05   -0.47638E-05 39158   0.115E-01    0.637E-03
DAV:   7    -0.708482306375E+02   -0.14475E-05   -0.13633E-05 26040   0.505E-02
   1 F= -.70848231E+02 E0= -.70844906E+02  d E =-.664966E-02

H, as DFT relaxed it:
I4/mmm; a 3.259, b 3.259, c 4.377, α 90.0, β 90.0, γ 90.0
H 4e 0.000 0.000 0.915
H–H contacts of 0.74 Å.

The relaxation of H on the coarser k-mesh, printed by the script:
step  energy/eV  volume/Å³  force/(eV/Å)  pressure/GPa  cycles
   1   -6.82099     34.557         0.032         -0.14       6
   2   -6.82119      33.87        0.0397        -0.134       6
   3   -6.82227     30.466        0.0217        -0.165       7
   4   -6.82317     26.447        0.0474        -0.107       7
   5   -6.82291     23.083        0.0153        -0.062       7
   6   -6.82331     23.448         0.062         -0.21       7
   7    -6.8239     23.704        0.0618        -0.221       7
   8   -6.82457     23.998        0.0832        -0.002       7
   9   -6.82453     23.014        0.0887         0.046       7
  10   -6.82455     22.412        0.0557         0.019       7
  11   -6.82479     22.331        0.0731          0.05       7
  12    -6.8253       22.6         0.022        -0.061       7
  13   -6.82558     22.986        0.0353        -0.061       7
  14   -6.82573     23.313        0.0418        -0.207       7
  15   -6.82569     23.245        0.0017        -0.133       7

VASP's OSZICAR for H, on the final 13×13×14 k-mesh:
       N       E                     dE             d eps       ncg     rms          rms(c)
DAV:   1    -0.682544069480E+01   -0.68254E+01   -0.38290E-02 18104   0.843E-01    0.783E-02
DAV:   2    -0.682555793001E+01   -0.11724E-03   -0.34607E-04 23494   0.702E-02    0.542E-02
DAV:   3    -0.682563457617E+01   -0.76646E-04   -0.16135E-04 18746   0.566E-02    0.111E-02
DAV:   4    -0.682563141977E+01    0.31564E-05   -0.13523E-05 18722   0.160E-02    0.620E-03
DAV:   5    -0.682563336910E+01   -0.19493E-05   -0.34270E-06 20312   0.896E-03    0.998E-04
DAV:   6    -0.682563335260E+01    0.16502E-07   -0.69271E-08 20978   0.119E-03
   1 F= -.68256334E+01 E0= -.68256334E+01  d E =-.284633E-10

The lowest states of the two searches for Sc5Sb2H9, in the potential:
group  atoms  Å³/atom  meV/atom
Cm        16    11.66       0.0
P1        16    11.84      15.5
P1        16    11.84      15.5
P-1       32    11.83      18.5
Pc        32    11.88      18.7
P-1       32    11.85      19.5
Cm        16    11.79      19.7
Cm        16    11.79      19.7
Cm        16    11.78      22.3
Cm        16    11.58      25.9
P1        16    11.74      27.0
P1        16    11.75      27.0

The lowest of them:
Cm; a 10.730, b 3.801, c 10.193, α 90.0, β 116.1, γ 90.0
Sc 2a 0.191 0.000 0.666
Sc 2a 0.984 0.000 0.911
Sc 2a 0.652 0.500 0.288
Sc 2a 0.868 0.500 0.117
Sc 2a 0.944 0.500 0.608
Sb 2a 0.193 0.500 0.894
Sb 2a 0.893 0.000 0.357
H 4b 0.866 0.752 0.725
H 2a 0.117 0.500 0.582
H 2a 0.073 0.500 0.254
H 2a 0.455 0.000 0.977
H 2a 0.240 0.000 0.504
H 2a 0.015 0.000 0.674
H 2a 0.673 0.500 0.106
H 2a 0.969 0.000 0.109
Sc has 5 or 6 H at 1.92–2.21 Å.

The lowest states of the two searches for Sc5Sb2H11, in the potential:
group  atoms  Å³/atom  meV/atom
P1        36    10.79       0.0
P1        36    11.28      10.7
P1        36    10.31      20.5
P1        36    10.96      20.6
Cm        36    10.80      22.3
Cm        36    10.92      23.8
P1        36    10.74      24.5
Cm        36    10.53      24.7
P1        36    10.92      25.7
P1        36    11.01      25.8
Cm        18    11.02      25.9
P1        36    10.96      27.4

The lowest of them:
P1; a 6.381, b 6.555, c 10.152, α 71.2, β 85.9, γ 75.1
Sc 0.901 0.273 0.455
Sc 0.192 0.581 0.192
Sc 0.193 0.994 0.867
Sc 0.342 0.353 0.573
Sc 0.754 0.907 0.759
Sc 0.900 0.772 0.455
Sc 0.198 0.078 0.196
Sc 0.193 0.493 0.867
Sc 0.342 0.853 0.574
Sc 0.753 0.408 0.758
Sb 0.557 0.093 0.983
Sb 0.534 0.170 0.346
Sb 0.557 0.597 0.983
Sb 0.538 0.669 0.342
H 0.003 0.268 0.913
H 0.899 0.963 0.574
H 0.104 0.497 0.405
H 0.020 0.342 0.262
H 0.184 0.307 0.745
H 0.429 0.019 0.698
H 0.663 0.246 0.627
H 0.880 0.249 0.129
H 0.924 0.114 0.760
H 0.168 0.394 0.074
H 0.165 0.152 0.564
H 0.007 0.759 0.928
H 0.899 0.464 0.574
H 0.101 0.997 0.405
H 0.881 0.134 0.126
H 0.179 0.807 0.747
H 0.428 0.520 0.698
H 0.663 0.746 0.627
H 0.020 0.836 0.262
H 0.925 0.615 0.760
H 0.167 0.900 0.074
H 0.166 0.653 0.562
Sc has 5 or 7 H at 1.92–2.24 Å; H–H contacts of 0.77 Å.

The lowest states of the two searches for Sc5Sb2H12, in the potential:
group  atoms  Å³/atom  meV/atom
Cm        38    10.15       0.0
Cm        38    10.20       7.1
P1        38    10.87       9.5
Cm        38    10.07      11.2
Cm        19    10.23      11.2
Cm        38    10.96      11.7
Cm        38    10.02      12.7
Cm        38    10.21      13.0
P1        38    10.87      14.5
Cm        38    10.48      15.6
Cm        19    10.26      16.6
P1        38    10.88      19.1

The lowest of them:
Cm; a 18.215, b 3.341, c 13.102, α 90.0, β 104.6, γ 90.0
Sc 2a 0.085 0.500 0.045
Sc 2a 0.264 0.000 0.069
Sc 2a 0.141 0.000 0.266
Sc 2a 0.434 0.500 0.158
Sc 2a 0.033 0.500 0.387
Sc 2a 0.090 0.000 0.607
Sc 2a 0.239 0.500 0.495
Sc 2a 0.173 0.500 0.830
Sc 2a 0.411 0.000 0.587
Sc 2a 0.001 0.000 0.822
Sb 2a 0.406 0.500 0.397
Sb 2a 0.269 0.500 0.257
Sb 2a 0.422 0.000 0.957
Sb 2a 0.254 0.000 0.693
H 2a 0.114 0.500 0.194
H 2a 0.367 0.000 0.160
H 2a 0.060 0.000 0.458
H 4b 0.290 0.384 0.882
H 2a 0.041 0.000 0.300
H 2a 0.134 0.500 0.353
H 2a 0.045 0.000 0.126
H 2a 0.071 0.000 0.962
H 2a 0.479 0.000 0.231
H 2a 0.158 0.000 0.111
H 2a 0.322 0.500 0.059
H 2a 0.195 0.000 0.422
H 2a 0.105 0.000 0.785
H 2a 0.067 0.500 0.867
H 2a 0.486 0.500 0.650
H 2a 0.450 0.000 0.745
H 2a 0.190 0.500 0.006
H 2a 0.016 0.500 0.542
H 2a 0.129 0.500 0.526
H 2a 0.355 0.500 0.601
H 2a 0.104 0.500 0.689
H 2a 0.308 0.000 0.495
H 2a 0.216 0.000 0.910
Sc has 7 to 9 H at 1.88–2.32 Å; Sb has 0 or 13 H at 2.69–3.23 Å; H–H contacts of 0.78 Å.

The lowest states of the two searches for Sc5Sb2H13, in the potential:
group  atoms  Å³/atom  meV/atom
P1        40    10.51       0.0
P1        40    10.59       2.9
P1        40    10.05       2.9
P1        40    10.69       5.7
P1        40    10.62       6.4
P1        40    10.45       6.6
C2        20     9.63      11.9
P1        20    10.77      17.4
P-1       40     9.79      21.8
P-1       40     9.80      22.6
P1        40    10.83      23.3
P1        40    10.79      26.5

The lowest of them:
P1; a 6.554, b 7.364, c 9.152, α 94.6, β 100.4, γ 102.8
Sc 0.991 0.212 0.513
Sc 0.390 0.530 0.801
Sc 0.061 0.136 0.895
Sc 0.810 0.544 0.417
Sc 0.210 0.866 0.647
Sc 0.476 0.189 0.487
Sc 0.894 0.541 0.814
Sc 0.571 0.153 0.906
Sc 0.287 0.553 0.413
Sc 0.680 0.861 0.650
Sb 0.707 0.624 0.102
Sb 0.879 0.017 0.171
Sb 0.272 0.635 0.102
Sb 0.326 0.027 0.166
H 0.477 0.084 0.686
H 0.355 0.312 0.925
H 0.168 0.666 0.775
H 0.089 0.732 0.436
H 0.076 0.348 0.754
H 0.506 0.414 0.385
H 0.992 0.032 0.671
H 0.741 0.268 0.381
H 0.201 0.273 0.381
H 0.333 0.369 0.596
H 0.895 0.707 0.617
H 0.000 0.474 0.295
H 0.712 0.050 0.510
H 0.490 0.855 0.812
H 0.887 0.327 0.948
H 0.938 0.846 0.836
H 0.608 0.713 0.445
H 0.606 0.369 0.796
H 0.409 0.893 0.503
H 0.771 0.080 0.800
H 0.186 0.050 0.503
H 0.063 0.481 0.529
H 0.381 0.673 0.622
H 0.651 0.630 0.741
H 0.765 0.383 0.598
H 0.273 0.021 0.840
Sc has 7 to 10 H at 1.88–2.27 Å.

The lowest states of the two searches for Sc2SbH3, in the potential:
group  atoms  Å³/atom  meV/atom
P21/c     24    12.84       0.0
P21/c     24    12.85       0.0
P1        48    12.95       2.6
P1        24    13.00       5.0
I-42d     12    12.60      12.4
I-42d     12    12.60      12.4
C2/m      12    12.38      15.9
C2/m      12    12.38      15.9
Pnma      24    12.44      20.2
Pnma      24    12.43      20.2
P-1       24    13.14      20.3
Pnma      24    12.51      21.8

The lowest of them:
P21/c; a 3.860, b 12.616, c 6.330, α 90.0, β 90.9, γ 90.0
Sc 4e 0.742 0.302 0.823
Sc 4e 0.713 0.031 0.699
Sb 4e 0.756 0.858 0.015
H 4e 0.206 0.681 0.873
H 4e 0.829 0.460 0.871
H 4e 0.623 0.900 0.524
Sc has 4 or 6 H at 1.94–2.31 Å.

The lowest states of the two searches for Sc2SbH4, in the potential:
group  atoms  Å³/atom  meV/atom
R-3m       7    10.90       0.0
R-3m       7    10.90       0.0
P3m1      14    10.82      21.8
Pnma      28    12.27      27.6
Pnma      28    12.27      27.6
Cc        28    11.31      28.8
Cc        28    11.31      28.8
Cm        42    11.30      30.6
P-1       28    11.62      30.6
P1        21    11.25      31.4
P1        21    11.26      31.4
Cm        28    11.49      35.0

The lowest of them:
R-3m; a 3.420, b 3.420, c 22.594, α 90.0, β 90.0, γ 120.0
Sc 6c 0.333 0.667 0.897
Sb 3a 0.000 0.000 0.000
H 6c 0.333 0.667 0.806
H 6c 0.667 0.333 0.769
Sc has 7 H at 1.97–2.14 Å.

The lowest states of the two searches for Sc2SbH5, in the potential:
group  atoms  Å³/atom  meV/atom
Pmma      16    10.64       0.0
Pmma      16    10.64       0.0
C2/m      16    10.37      10.7
Immm      64    10.75      20.0
P31m      24    10.52      22.9
P31m      24    10.52      22.9
Cm        24    10.47      22.9
R3        24    10.51      23.3
R3        24    10.51      23.3
P1        24    10.48      23.6
P3        24    10.51      23.6
R3        24    10.51      25.4

The lowest of them:
Pmma; a 5.867, b 3.190, c 9.098, α 90.0, β 90.0, γ 90.0
Sc 2f 0.250 0.500 0.804
Sc 2e 0.250 0.000 0.175
Sb 2f 0.750 0.500 0.537
H 4i 0.565 0.000 0.261
H 4j 0.931 0.500 0.880
H 2e 0.250 0.000 0.951
Sc has 7 or 8 H at 1.98–2.08 Å.

The lowest states of the two searches for Sc3SbH6, in the potential:
group  atoms  Å³/atom  meV/atom
C2/m      20    10.64       0.0
C2221     20    10.71       1.9
C2221     20    10.71       1.9
P21/m     20    10.82       2.9
P21/m     20    10.32       8.0
P1        20    11.04      10.5
Imm2      10    10.52      10.7
Imm2      10    10.52      10.7
Cm        20    10.55      11.7
P21       20    10.50      13.3
P1        20    10.63      15.8
P21       20    10.62      16.6

The lowest of them:
C2/m; a 11.938, b 3.395, c 10.777, α 90.0, β 102.9, γ 90.0
Sc 4i 0.662 0.000 0.386
Sc 4i 0.563 0.500 0.784
Sc 4i 0.803 0.000 0.884
Sb 2b 0.000 0.500 0.000
Sb 2c 0.000 0.000 0.500
H 4i 0.753 0.500 0.432
H 4i 0.989 0.500 0.720
H 4i 0.614 0.500 0.264
H 4i 0.733 0.000 0.231
H 4i 0.712 0.500 0.932
H 4i 0.849 0.500 0.217
Sc has 6 or 7 H at 1.90–2.15 Å.

The lowest states of the two searches for Sc3Sb2H3, in the potential:
group  atoms  Å³/atom  meV/atom
Pnma      32    14.70       0.0
P21/m     16    14.70       0.5
P1        32    14.86      39.5
P-1       16    15.23      43.5
P-1       16    15.23      43.5
C2/c      16    15.21      45.1
Amm2       8    14.86      46.4
Amm2       8    14.86      46.4
Cmcm      16    15.96      46.6
Cmcm      16    15.96      46.6
P21       16    15.27      49.1
P21       16    15.27      49.1

The lowest of them:
Pnma; a 16.676, b 3.703, c 7.617, α 90.0, β 90.0, γ 90.0
Sc 4c 0.956 0.250 0.366
Sc 4c 0.257 0.250 0.126
Sc 4c 0.077 0.750 0.115
Sb 4c 0.857 0.750 0.153
Sb 4c 0.139 0.250 0.405
H 4c 0.007 0.250 0.113
H 4c 0.008 0.750 0.363
H 4c 0.199 0.750 0.124
Sc has 2 to 5 H at 2.04–2.23 Å.

The lowest of them:
I-42m; a 6.625, b 6.625, c 6.345, α 90.0, β 90.0, γ 90.0
Sc 8i 0.200 0.200 0.139
Sb 2b 0.000 0.000 0.500
H 16j 0.583 0.814 0.363
H 2a 0.000 0.000 0.000
Sc has 7 H at 2.02–2.07 Å.

The lowest states of the two searches for ScSbH, in the potential:
group    atoms  Å³/atom  meV/atom
C2221       12    16.22       0.0
P-6m2        3    15.78       9.0
P-6m2        3    15.79       9.0
P2/m        12    17.15      19.1
C2/m         6    16.62      23.7
C2/m         6    16.62      23.7
Cm          18    16.43      33.6
P21/c       24    16.08      33.6
P21/c       24    16.08      33.6
P63/mmc      6    15.89      35.0
P63/mmc      6    15.89      35.0
P-1         12    16.34      38.9

The lowest of them:
C2221; a 6.096, b 9.392, c 6.798, α 90.0, β 90.0, γ 90.0
Sc 8c 0.280 0.192 0.392
Sb 4a 0.091 0.000 0.000
Sb 4b 0.500 0.068 0.750
H 8c 0.605 0.238 0.377
Sc has 3 H at 2.01–2.03 Å.

The lowest states of the two searches for ScSb2, in the potential:
group  atoms  Å³/atom  meV/atom
Pnnm      24    24.50       0.0
Pnnm      24    24.50       0.0
Pnma      12    23.86       0.7
Pnma      12    23.86       0.7
C2/m      24    24.27      11.8
Pnma      24    24.05      27.2
P1        24    26.44      32.5
Pmn21     12    26.29      33.8
Pc        12    26.29      33.8
P1        24    26.33      34.1
Pc        24    26.32      35.1
C2/m      12    26.60      39.6

The lowest of them:
Pnnm; a 10.144, b 14.571, c 3.978, α 90.0, β 90.0, γ 90.0
Sc 4g 0.681 0.489 0.000
Sc 4g 0.982 0.240 0.500
Sb 4g 0.889 0.437 0.500
Sb 4g 0.656 0.159 0.500
Sb 4g 0.770 0.293 0.000
Sb 4g 0.966 0.094 0.000
Sc has 8 or 9 neighbours at 2.91–3.69 Å; Sb has 6 to 8 neighbours at 2.83–3.51 Å.
